# Phonons of F1-1 in DFT: AlCrGaAgBr8O

Calculated with VASP (r²SCAN+rVV10) and phonopy.

## The displacements

| Run | Atom | Displacement (Å) | Energy above the undisplaced cell (meV) | Restoring force over displacement (eV/Å²) | Electronic steps |
| --- | --- | --- | --- | --- | --- |
| 1 | O 1 | 0.0200 −0.0000 −0.0000 | 1.06 | 6.675 | 38 |
| 2 | O 1 | 0.0068 0.0188 −0.0000 | 6.56 | 33.031 | 45 |
| 3 | O 1 | 0.0055 0.0040 0.0188 | 2.83 | 13.966 | 38 |
| 4 | Al 3 | 0.0200 −0.0000 −0.0000 | 3.05 | 14.750 | 37 |
| 5 | Al 3 | 0.0068 0.0188 −0.0000 | 4.77 | 22.085 | 42 |
| 6 | Al 3 | 0.0055 0.0040 0.0188 | 3.05 | 14.715 | 37 |
| 7 | Cr 5 | 0.0200 −0.0000 −0.0000 | 2.39 | 11.596 | 44 |
| 8 | Cr 5 | 0.0068 0.0188 −0.0000 | 2.45 | 10.846 | 38 |
| 9 | Cr 5 | 0.0055 0.0040 0.0188 | 3.79 | 17.321 | 48 |
| 10 | Ga 7 | 0.0200 −0.0000 −0.0000 | 3.25 | 15.855 | 44 |
| 11 | Ga 7 | 0.0068 0.0188 −0.0000 | 2.50 | 11.398 | 41 |
| 12 | Ga 7 | 0.0055 0.0040 0.0188 | 2.83 | 13.157 | 40 |
| 13 | Br 9 | 0.0200 −0.0000 −0.0000 | 0.59 | 3.031 | 50 |
| 14 | Br 9 | 0.0068 0.0188 −0.0000 | 1.85 | 8.582 | 38 |
| 15 | Br 9 | 0.0055 0.0040 0.0188 | 1.76 | 7.967 | 40 |
| 16 | Br 10 | 0.0200 −0.0000 −0.0000 | 1.62 | 7.861 | 36 |
| 17 | Br 10 | 0.0068 0.0188 −0.0000 | 0.36 | 1.674 | 39 |
| 18 | Br 10 | 0.0055 0.0040 0.0188 | 0.48 | 2.401 | 38 |
| 19 | Br 11 | 0.0200 −0.0000 −0.0000 | 1.55 | 8.208 | 50 |
| 20 | Br 11 | 0.0068 0.0188 −0.0000 | 0.20 | 1.117 | 38 |
| 21 | Br 11 | 0.0055 0.0040 0.0188 | 1.33 | 5.911 | 48 |
| 22 | Br 12 | 0.0200 −0.0000 −0.0000 | 1.58 | 6.230 | 35 |
| 23 | Br 12 | 0.0068 0.0188 −0.0000 | 0.73 | 2.459 | 39 |
| 24 | Br 12 | 0.0055 0.0040 0.0188 | 1.79 | 7.550 | 45 |
| 25 | Br 17 | 0.0200 −0.0000 −0.0000 | 1.99 | 9.821 | 41 |
| 26 | Br 17 | 0.0068 0.0188 −0.0000 | 0.84 | 3.141 | 46 |
| 27 | Br 17 | 0.0055 0.0040 0.0188 | 1.65 | 7.672 | 50 |
| 28 | Br 18 | 0.0200 −0.0000 −0.0000 | 0.66 | 2.965 | 48 |
| 29 | Br 18 | 0.0068 0.0188 −0.0000 | 1.40 | 6.065 | 44 |
| 30 | Br 18 | 0.0055 0.0040 0.0188 | 1.49 | 6.739 | 51 |
| 31 | Br 19 | 0.0200 −0.0000 −0.0000 | 1.54 | 6.937 | 47 |
| 32 | Br 19 | 0.0068 0.0188 −0.0000 | 0.49 | 1.754 | 43 |
| 33 | Br 19 | 0.0055 0.0040 0.0188 | 1.14 | 5.205 | 37 |
| 34 | Br 21 | 0.0200 −0.0000 −0.0000 | 1.45 | 6.712 | 42 |
| 35 | Br 21 | 0.0068 0.0188 −0.0000 | 0.76 | 3.521 | 28 |
| 36 | Br 21 | 0.0055 0.0040 0.0188 | 0.43 | 1.810 | 47 |
| 37 | Ag 25 | 0.0200 −0.0000 −0.0000 | 0.64 | 2.539 | 34 |
| 38 | Ag 25 | 0.0068 0.0188 −0.0000 | 0.34 | 1.038 | 41 |
| 39 | Ag 25 | 0.0055 0.0040 0.0188 | 0.69 | 2.608 | 33 |
| 40 | O 1 | −0.0200 0.0000 0.0000 | 1.77 | 6.701 | 45 |
| 41 | O 1 | −0.0068 −0.0188 0.0000 | 6.64 | 31.563 | 54 |
| 42 | O 1 | −0.0055 −0.0040 −0.0188 | 3.14 | 14.890 | 46 |
| 43 | Al 3 | −0.0200 0.0000 0.0000 | 3.02 | 14.686 | 39 |
| 44 | Al 3 | −0.0068 −0.0188 0.0000 | 4.84 | 25.042 | 40 |
| 46 | Cr 5 | −0.0200 0.0000 0.0000 | 2.39 | 11.457 | 38 |
| 47 | Cr 5 | −0.0068 −0.0188 0.0000 | 2.03 | 10.880 | 39 |
| 48 | Cr 5 | −0.0055 −0.0040 −0.0188 | 3.52 | 18.237 | 37 |
| 49 | Ga 7 | −0.0200 0.0000 0.0000 | 3.15 | 15.335 | 35 |
| 51 | Ga 7 | −0.0055 −0.0040 −0.0188 | 2.86 | 13.425 | 43 |
| 52 | Br 9 | −0.0200 0.0000 0.0000 | 0.81 | 3.069 | 38 |
| 53 | Br 9 | −0.0068 −0.0188 0.0000 | 1.70 | 8.167 | 34 |
| 54 | Br 9 | −0.0055 −0.0040 −0.0188 | 1.50 | 7.428 | 40 |
| 55 | Br 10 | −0.0200 0.0000 0.0000 | 1.82 | 8.486 | 48 |
| 56 | Br 10 | −0.0068 −0.0188 0.0000 | 0.47 | 1.491 | 43 |
| 57 | Br 10 | −0.0055 −0.0040 −0.0188 | 0.69 | 2.556 | 35 |
| 58 | Br 11 | −0.0200 0.0000 0.0000 | 1.82 | 7.842 | 29 |
| 59 | Br 11 | −0.0068 −0.0188 0.0000 | 0.44 | 1.083 | 40 |
| 60 | Br 11 | −0.0055 −0.0040 −0.0188 | 1.17 | 5.759 | 34 |
| 61 | Br 12 | −0.0200 0.0000 0.0000 | 1.05 | 6.083 | 43 |
| 62 | Br 12 | −0.0068 −0.0188 0.0000 | 0.45 | 2.499 | 42 |
| 63 | Br 12 | −0.0055 −0.0040 −0.0188 | 1.37 | 7.349 | 45 |
| 65 | Br 17 | −0.0068 −0.0188 0.0000 | 0.61 | 3.185 | 41 |
| 66 | Br 17 | −0.0055 −0.0040 −0.0188 | 1.59 | 7.524 | 45 |
| 67 | Br 18 | −0.0200 0.0000 0.0000 | 0.70 | 2.839 | 45 |
| 68 | Br 18 | −0.0068 −0.0188 0.0000 | 1.16 | 5.692 | 53 |
| 69 | Br 18 | −0.0055 −0.0040 −0.0188 | 1.47 | 7.164 | 40 |
| 70 | Br 19 | −0.0200 0.0000 0.0000 | 1.32 | 6.640 | 41 |
| 71 | Br 19 | −0.0068 −0.0188 0.0000 | 0.41 | 1.799 | 46 |
| 72 | Br 19 | −0.0055 −0.0040 −0.0188 | 1.16 | 5.410 | 47 |
| 73 | Br 21 | −0.0200 0.0000 0.0000 | 1.47 | 7.065 | 50 |
| 74 | Br 21 | −0.0068 −0.0188 0.0000 | 0.85 | 3.648 | 39 |
| 75 | Br 21 | −0.0055 −0.0040 −0.0188 | 0.49 | 1.950 | 38 |
| 76 | Ag 25 | −0.0200 0.0000 0.0000 | 0.56 | 2.629 | 38 |
| 77 | Ag 25 | −0.0068 −0.0188 0.0000 | 0.25 | 1.033 | 35 |
| 78 | Ag 25 | −0.0055 −0.0040 −0.0188 | 0.60 | 2.985 | 43 |

## The run that the report quotes

```
DAV:  39    -0.356455612429E+03    0.15127E-05   -0.59057E-07  3728   0.107E-02    0.353E-03
DAV:  40    -0.356455614760E+03   -0.23312E-05   -0.38359E-07  3776   0.827E-03    0.273E-03
DAV:  41    -0.356455619520E+03   -0.47596E-05   -0.34019E-07  3752   0.795E-03    0.697E-03
DAV:  42    -0.356455618483E+03    0.10368E-05   -0.35297E-07  3728   0.832E-03    0.583E-03
DAV:  43    -0.356455615248E+03    0.32347E-05   -0.28212E-07  3712   0.769E-03    0.207E-03
DAV:  44    -0.356455614364E+03    0.88380E-06   -0.22963E-07  3672   0.637E-03    0.120E-03
DAV:  45    -0.356455613788E+03    0.57597E-06   -0.19381E-07  3664   0.620E-03
   1 F= -.35645561E+03 E0= -.35645561E+03  d E =-.175803E-17  mag=     6.0000
```

```
  FREE ENERGIE OF THE ION-ELECTRON SYSTEM (eV)
  ---------------------------------------------------
  free  energy   TOTEN  =      -356.45561379 eV

  energy  without entropy=     -356.45561379  energy(sigma->0) =     -356.45561379
 POSITION                                       TOTAL-FORCE (eV/Angst)
 -----------------------------------------------------------------------------------
      4.65407      2.71826      9.25817        -0.185278     -0.631564      0.064743
      9.54948      7.92986      3.20022        -0.017372      0.002326      0.001200
      5.14107      4.37036      9.32262         0.098709      0.326884      0.014040
      9.05568      6.25895      3.13577         0.000856      0.007456      0.000531
      9.67611      8.46082      5.09096         0.001261     -0.013005     -0.009158
      4.52065      2.16849      7.36742         0.020242      0.072402      0.036839
      7.20464      1.42757      2.16509         0.002017      0.002028     -0.000111
      6.99212      9.20174     10.29330         0.051779      0.150357     -0.095133
      6.39822      7.97309      8.28943         0.017783      0.027386      0.016424
      1.47411      0.91940      1.05980         0.002263      0.001637      0.004964
      5.47967      2.33620      1.00815         0.008873      0.002913     -0.006189
      4.50161      1.55633      4.95579        -0.014734     -0.005234     -0.000351
     12.72265      9.70991     11.39859         0.007902     -0.001607     -0.013000
      7.79853      2.65622      4.16896        -0.006050      0.004016      0.004854
      9.69515      9.07298      7.50260         0.009943      0.004594      0.009235
      8.71708      8.29311     11.45024        -0.013816      0.005888     -0.004262
      7.15845      5.82015      1.91095        -0.000144     -0.007305     -0.000253
      8.58596      6.17375      5.46016         0.001170     -0.006821     -0.000604
      9.97763      3.14173      7.08834        -0.003673     -0.004550      0.002700
      7.03831      4.80915     10.54744         0.014850      0.018825      0.005457
      3.01168      4.84626      2.46321         0.000244      0.000951      0.000519
      4.21912      7.48758      5.37005         0.005184      0.000695     -0.001706
      5.61079      4.45556      6.99823         0.007429      0.018710     -0.033477
     11.18507      5.78305      9.99518        -0.008020      0.016508      0.002956
      9.24337      3.72330      9.52675        -0.003128      0.004576     -0.002550
      4.95338      6.90601      2.93164         0.001707      0.001936      0.002331
 -----------------------------------------------------------------------------------
    total drift:                               -0.000012     -0.000623      0.000193
```

## Frequencies at the wave vectors that the supercell holds, in THz
